# Phonons of KAuF3 in DFT: KRb3Ca6Au2F18

Calculated with VASP (r²SCAN+rVV10) and phonopy.

## The displacements

| Run | Atom | Displacement (Å) | Energy above the undisplaced cell (meV) | Restoring force over displacement (eV/Å²) | Electronic steps |
| --- | --- | --- | --- | --- | --- |
| 1 | F 1 | 0.0103 −0.0172 0.0002 | 3.00 | 15.148 | 10 |
| 2 | F 1 | 0.0103 0.0172 0.0002 | 0.62 | 3.220 | 10 |
| 3 | F 1 | −0.0006 −0.0000 0.0200 | 1.39 | 7.109 | 10 |
| 4 | F 3 | 0.0103 −0.0172 0.0002 | 0.64 | 3.221 | 10 |
| 5 | F 3 | 0.0103 0.0172 0.0002 | 2.87 | 14.114 | 10 |
| 6 | F 3 | −0.0006 −0.0000 0.0200 | 1.42 | 7.151 | 10 |
| 7 | F 5 | 0.0103 −0.0172 0.0002 | 1.11 | 5.860 | 10 |
| 8 | F 5 | 0.0103 0.0172 0.0002 | 0.84 | 3.977 | 10 |
| 9 | F 5 | −0.0006 −0.0000 0.0200 | 1.72 | 8.576 | 10 |
| 10 | F 7 | 0.0103 −0.0172 0.0002 | 2.17 | 11.635 | 10 |
| 11 | F 7 | 0.0103 0.0172 0.0002 | 1.71 | 8.280 | 10 |
| 12 | F 7 | −0.0006 −0.0000 0.0200 | 1.70 | 9.085 | 10 |
| 13 | F 9 | 0.0103 −0.0172 0.0002 | 1.85 | 8.579 | 10 |
| 14 | F 9 | 0.0103 0.0172 0.0002 | 2.38 | 12.563 | 10 |
| 15 | F 9 | −0.0006 −0.0000 0.0200 | 1.61 | 8.666 | 10 |
| 16 | F 11 | 0.0103 −0.0172 0.0002 | 2.78 | 13.405 | 10 |
| 17 | F 11 | 0.0103 0.0172 0.0002 | 1.56 | 8.275 | 10 |
| 18 | F 11 | −0.0006 −0.0000 0.0200 | 1.93 | 8.985 | 10 |
| 19 | F 13 | 0.0103 −0.0172 0.0002 | 0.93 | 4.622 | 10 |
| 20 | F 13 | 0.0103 0.0172 0.0002 | 1.12 | 6.067 | 10 |
| 21 | F 13 | −0.0006 −0.0000 0.0200 | 1.41 | 7.787 | 10 |
| 22 | F 15 | 0.0103 −0.0172 0.0002 | 0.74 | 3.965 | 10 |
| 23 | F 15 | 0.0103 0.0172 0.0002 | 1.22 | 5.963 | 10 |
| 24 | F 15 | −0.0006 −0.0000 0.0200 | 1.82 | 9.240 | 10 |
| 25 | F 17 | 0.0103 −0.0172 0.0002 | 0.61 | 2.858 | 10 |
| 26 | F 17 | 0.0103 0.0172 0.0002 | 2.88 | 14.509 | 10 |
| 27 | F 17 | −0.0006 −0.0000 0.0200 | 1.34 | 6.722 | 10 |
| 28 | F 19 | 0.0103 −0.0172 0.0002 | 1.33 | 6.241 | 10 |
| 29 | F 19 | 0.0103 0.0172 0.0002 | 0.92 | 4.624 | 10 |
| 30 | F 19 | −0.0006 −0.0000 0.0200 | 1.77 | 8.151 | 10 |
| 31 | F 21 | 0.0103 −0.0172 0.0002 | 2.65 | 13.315 | 10 |
| 32 | F 21 | 0.0103 0.0172 0.0002 | 0.59 | 2.906 | 10 |
| 33 | F 21 | −0.0006 −0.0000 0.0200 | 1.34 | 6.730 | 10 |
| 34 | F 23 | 0.0103 −0.0172 0.0002 | 1.55 | 8.067 | 10 |
| 35 | F 23 | 0.0103 0.0172 0.0002 | 2.64 | 12.315 | 10 |
| 36 | F 23 | −0.0006 −0.0000 0.0200 | 1.98 | 9.449 | 10 |
| 37 | K 25 | 0.0103 −0.0172 0.0002 | 0.58 | 2.850 | 10 |
| 38 | K 25 | 0.0103 0.0172 0.0002 | 0.53 | 2.688 | 10 |
| 39 | K 25 | −0.0006 −0.0000 0.0200 | 0.56 | 2.751 | 10 |
| 40 | K 27 | 0.0103 −0.0172 0.0002 | 0.57 | 2.807 | 10 |
| 41 | K 27 | 0.0103 0.0172 0.0002 | 0.66 | 3.337 | 10 |
| 42 | K 27 | −0.0006 −0.0000 0.0200 | 0.63 | 2.807 | 10 |
| 43 | K 29 | 0.0103 −0.0172 0.0002 | 0.68 | 3.337 | 10 |
| 44 | K 29 | 0.0103 0.0172 0.0002 | 0.56 | 2.831 | 10 |
| 45 | K 29 | −0.0006 −0.0000 0.0200 | 0.56 | 3.054 | 10 |
| 46 | K 31 | 0.0103 −0.0172 0.0002 | 0.54 | 2.751 | 10 |
| 47 | K 31 | 0.0103 0.0172 0.0002 | 0.57 | 2.798 | 10 |
| 48 | K 31 | −0.0006 −0.0000 0.0200 | 0.52 | 2.815 | 10 |
| 49 | Au 33 | 0.0103 −0.0172 0.0002 | 6.46 | 32.160 | 9 |
| 50 | Au 33 | 0.0103 0.0172 0.0002 | 5.69 | 28.110 | 10 |
| 51 | Au 33 | −0.0006 −0.0000 0.0200 | 7.07 | 35.025 | 10 |
| 52 | Au 35 | 0.0103 −0.0172 0.0002 | 7.80 | 38.993 | 10 |
| 53 | Au 35 | 0.0103 0.0172 0.0002 | 2.69 | 13.870 | 9 |
| 54 | Au 35 | −0.0006 −0.0000 0.0200 | 6.02 | 30.777 | 10 |
| 55 | Au 37 | 0.0103 −0.0172 0.0002 | 2.85 | 13.887 | 9 |
| 56 | Au 37 | 0.0103 0.0172 0.0002 | 7.82 | 39.165 | 10 |
| 57 | Au 37 | −0.0006 −0.0000 0.0200 | 6.26 | 30.722 | 10 |
| 58 | Au 39 | 0.0103 −0.0172 0.0002 | 5.53 | 28.082 | 10 |
| 59 | Au 39 | 0.0103 0.0172 0.0002 | 6.46 | 32.262 | 10 |
| 60 | Au 39 | −0.0006 −0.0000 0.0200 | 6.96 | 35.167 | 10 |
| 61 | F 1 | −0.0103 0.0172 −0.0002 | 2.86 | 14.150 | 10 |
| 62 | F 1 | −0.0103 −0.0172 −0.0002 | 0.67 | 3.214 | 10 |
| 63 | F 1 | 0.0006 0.0000 −0.0200 | 1.45 | 7.140 | 10 |
| 64 | F 3 | −0.0103 0.0172 −0.0002 | 0.64 | 3.204 | 10 |
| 65 | F 3 | −0.0103 −0.0172 −0.0002 | 2.98 | 15.169 | 10 |
| 66 | F 3 | 0.0006 0.0000 −0.0200 | 1.45 | 7.220 | 10 |
| 67 | F 5 | −0.0103 0.0172 −0.0002 | 1.25 | 5.934 | 10 |
| 68 | F 5 | −0.0103 −0.0172 −0.0002 | 0.76 | 3.987 | 10 |
| 69 | F 5 | 0.0006 0.0000 −0.0200 | 1.83 | 9.274 | 10 |
| 70 | F 7 | −0.0103 0.0172 −0.0002 | 2.63 | 12.344 | 10 |
| 71 | F 7 | −0.0103 −0.0172 −0.0002 | 1.55 | 8.025 | 10 |
| 72 | F 7 | 0.0006 0.0000 −0.0200 | 1.98 | 9.319 | 10 |
| 73 | F 9 | −0.0103 0.0172 −0.0002 | 1.52 | 8.333 | 10 |
| 74 | F 9 | −0.0103 −0.0172 −0.0002 | 2.81 | 13.403 | 10 |
| 75 | F 9 | 0.0006 0.0000 −0.0200 | 1.93 | 9.021 | 10 |
| 76 | F 11 | −0.0103 0.0172 −0.0002 | 2.41 | 12.577 | 10 |
| 77 | F 11 | −0.0103 −0.0172 −0.0002 | 1.81 | 8.597 | 10 |
| 78 | F 11 | 0.0006 0.0000 −0.0200 | 1.60 | 8.606 | 10 |
| 79 | F 13 | −0.0103 0.0172 −0.0002 | 0.91 | 4.597 | 10 |
| 80 | F 13 | −0.0103 −0.0172 −0.0002 | 1.34 | 6.261 | 10 |
| 81 | F 13 | 0.0006 0.0000 −0.0200 | 1.78 | 8.184 | 10 |
| 82 | F 15 | −0.0103 0.0172 −0.0002 | 0.85 | 3.964 | 10 |
| 83 | F 15 | −0.0103 −0.0172 −0.0002 | 1.15 | 5.869 | 10 |
| 84 | F 15 | 0.0006 0.0000 −0.0200 | 1.77 | 8.732 | 10 |
| 85 | F 17 | −0.0103 0.0172 −0.0002 | 0.55 | 2.905 | 10 |
| 86 | F 17 | −0.0103 −0.0172 −0.0002 | 2.68 | 13.282 | 10 |
| 87 | F 17 | 0.0006 0.0000 −0.0200 | 1.33 | 6.624 | 10 |
| 88 | F 19 | −0.0103 0.0172 −0.0002 | 1.14 | 6.104 | 10 |
| 89 | F 19 | −0.0103 −0.0172 −0.0002 | 0.92 | 4.617 | 10 |
| 90 | F 19 | 0.0006 0.0000 −0.0200 | 1.39 | 7.743 | 10 |
| 91 | F 21 | −0.0103 0.0172 −0.0002 | 2.91 | 14.463 | 10 |
| 92 | F 21 | −0.0103 −0.0172 −0.0002 | 0.55 | 2.842 | 10 |
| 93 | F 21 | 0.0006 0.0000 −0.0200 | 1.33 | 6.641 | 10 |
| 94 | F 23 | −0.0103 0.0172 −0.0002 | 1.72 | 8.271 | 10 |
| 95 | F 23 | −0.0103 −0.0172 −0.0002 | 2.15 | 11.618 | 10 |
| 96 | F 23 | 0.0006 0.0000 −0.0200 | 1.69 | 8.938 | 10 |
| 97 | K 25 | −0.0103 0.0172 −0.0002 | 0.55 | 2.794 | 10 |
| 98 | K 25 | −0.0103 −0.0172 −0.0002 | 0.55 | 2.745 | 10 |
| 99 | K 25 | 0.0006 0.0000 −0.0200 | 0.54 | 2.790 | 10 |
| 100 | K 27 | −0.0103 0.0172 −0.0002 | 0.55 | 2.820 | 10 |
| 101 | K 27 | −0.0103 −0.0172 −0.0002 | 0.68 | 3.333 | 10 |
| 102 | K 27 | 0.0006 0.0000 −0.0200 | 0.54 | 3.041 | 10 |
| 103 | K 29 | −0.0103 0.0172 −0.0002 | 0.66 | 3.334 | 10 |
| 104 | K 29 | −0.0103 −0.0172 −0.0002 | 0.56 | 2.817 | 10 |
| 105 | K 29 | 0.0006 0.0000 −0.0200 | 0.62 | 2.824 | 10 |
| 106 | K 31 | −0.0103 0.0172 −0.0002 | 0.55 | 2.693 | 10 |
| 107 | K 31 | −0.0103 −0.0172 −0.0002 | 0.56 | 2.852 | 10 |
| 108 | K 31 | 0.0006 0.0000 −0.0200 | 0.60 | 2.758 | 10 |
| 109 | Au 33 | −0.0103 0.0172 −0.0002 | 6.43 | 32.277 | 10 |
| 110 | Au 33 | −0.0103 −0.0172 −0.0002 | 5.55 | 28.070 | 9 |
| 111 | Au 33 | 0.0006 0.0000 −0.0200 | 6.97 | 35.126 | 10 |
| 112 | Au 35 | −0.0103 0.0172 −0.0002 | 7.81 | 39.130 | 10 |
| 113 | Au 35 | −0.0103 −0.0172 −0.0002 | 2.85 | 13.870 | 10 |
| 114 | Au 35 | 0.0006 0.0000 −0.0200 | 6.22 | 30.523 | 10 |
| 115 | Au 37 | −0.0103 0.0172 −0.0002 | 2.68 | 13.845 | 10 |
| 116 | Au 37 | −0.0103 −0.0172 −0.0002 | 7.80 | 38.974 | 10 |
| 117 | Au 37 | 0.0006 0.0000 −0.0200 | 6.04 | 30.796 | 9 |
| 118 | Au 39 | −0.0103 0.0172 −0.0002 | 5.71 | 28.124 | 10 |
| 119 | Au 39 | −0.0103 −0.0172 −0.0002 | 6.43 | 32.165 | 9 |
| 120 | Au 39 | 0.0006 0.0000 −0.0200 | 7.05 | 34.918 | 10 |

## The run that the report quotes

```
DAV:   4    -0.605947819181E+03   -0.40153E-03   -0.14364E-02  8880   0.109E+00    0.554E-01
DAV:   5    -0.605947173572E+03    0.64561E-03   -0.27512E-03  8840   0.516E-01    0.284E-01
DAV:   6    -0.605947223552E+03   -0.49980E-04   -0.14536E-03  8888   0.201E-01    0.133E-01
DAV:   7    -0.605947216949E+03    0.66026E-05   -0.18887E-04  8800   0.135E-01    0.269E-02
DAV:   8    -0.605947219437E+03   -0.24876E-05   -0.16759E-05  7464   0.295E-02    0.133E-02
DAV:   9    -0.605947221271E+03   -0.18339E-05   -0.13173E-06  3528   0.109E-02    0.943E-03
DAV:  10    -0.605947221388E+03   -0.11701E-06   -0.90917E-07  3112   0.783E-03
   1 F= -.60594722E+03 E0= -.60594722E+03  d E =-.173842E-88
```

```
  FREE ENERGIE OF THE ION-ELECTRON SYSTEM (eV)
  ---------------------------------------------------
  free  energy   TOTEN  =      -605.94722139 eV

  energy  without entropy=     -605.94722139  energy(sigma->0) =     -605.94722139
 POSITION                                       TOTAL-FORCE (eV/Angst)
 -----------------------------------------------------------------------------------
      3.19128      0.28866      8.88563        -0.001159      0.001842     -0.000285
      7.08572      0.28971      8.94293         0.005271     -0.002516      0.003739
      2.67639      3.53833     11.62642         0.001599      0.000636     -0.002384
      2.67643     -2.96095     11.62615         0.001081      0.000493     -0.002684
      4.73155     -1.89693      9.71719         0.001583     -0.006126      0.000549
      4.73151      4.60235      9.71746         0.001597     -0.006187     -0.017815
      2.17214      2.54382      2.14973         0.007117     -0.003863      0.001504
      6.06658      2.54487      2.20703         0.004015     -0.004266      0.001919
      4.70648     -4.18069      7.25727         0.033491      0.165844      0.182995
      4.70644      2.31860      7.25755         0.001105      0.011585      0.010500
      5.05779     -0.93201     13.31435        -0.001402      0.007864     -0.008908
      1.16335     -0.93306     13.25705        -0.001112      0.007613     -0.009181
      6.07155     -1.11348      2.55930         0.001785     -0.001523      0.001541
      2.17711     -1.11453      2.50200         0.005426     -0.001882      0.000851
      1.13450      1.35254     10.79486         0.000815     -0.005613     -0.007758
      5.02893      1.35359     10.85216         0.001881     -0.005127     -0.006436
      3.69862     -4.99097     13.36936        -0.002376      0.001217     -0.002169
      3.69859      1.50831     13.36964        -0.002719      0.000515     -0.000766
      4.10480     -4.36275      4.51916         0.015099     -0.079966      0.132939
      4.10476      2.13653      4.51943        -0.003067     -0.004211     -0.000065
      6.06649     -1.73965      7.20133         0.002585     -0.005047      0.002618
      2.17205     -1.74070      7.14403        -0.001222      0.004120      0.000632
      4.10795     -0.70487      4.87201        -0.004971     -0.002978      0.000105
      4.10791      5.79442      4.87228         0.025096      0.140980      0.177104
      6.05976     -2.59398      4.73041        -0.000351      0.000210     -0.005907
      2.16532     -2.59503      4.67311         0.000264      0.000180     -0.005260
      7.00375     -0.42119     11.48835        -0.000688     -0.000106      0.005347
      3.10931     -0.42224     11.43105         0.000318      0.000224      0.003676
      2.75939      2.82722      9.08218         0.002987      0.000552      0.005949
      2.75943     -3.67207      9.08190        -0.004977      0.002934      0.007397
      4.11589     -5.84422      2.34812         0.000085      0.001311      0.015933
      4.11585      0.65507      2.34839        -0.000601     -0.000124      0.001022
      5.77516     -2.45205      0.99372        -0.003669     -0.002393      0.003252
      1.88072     -2.45310      0.93642        -0.003739     -0.001854      0.003019
      4.63699     -0.70866      8.04241         0.002052      0.006235      0.000748
      0.74255     -0.70971      7.98511         0.015135     -0.105363      0.210706
      1.23212      2.53967     12.47052        -0.005840      0.004677      0.004482
      5.12655      2.54072     12.52782        -0.005206      0.004506      0.003947
      0.50133      0.79647      6.04840        -0.090932     -0.120140     -0.702534
      4.39637      0.79752      6.08571         0.003646     -0.004253     -0.010321
 -----------------------------------------------------------------------------------
    total drift:                                0.000408      0.002893      0.007935
```

## Frequencies at the wave vectors that the supercell holds, in THz

(0.500, 0.500, 0.000): 0.96 0.98 1.11 1.12 1.34 1.35 2.07 2.07 2.55 2.56 2.70 2.71 3.21 3.22 3.37 3.37 3.66 3.66 4.07 4.08 4.18 4.18 4.33 4.33 4.68 4.68 4.95 4.96 5.00 5.00 5.35 5.36 5.66 5.66 5.91 5.91 6.67 6.67 6.96 6.97 7.05 7.05 7.24 7.25 7.72 7.72 7.98 7.99 11.93 11.93 13.66 13.67 16.20 16.20 16.56 16.56 17.08 17.08 17.25 17.26

Further known sources of error: the phonons' missing dipole–dipole term.
